# More states and competing phases in DFT: Na5Zn3CuSi3Se3Cl18

DFT here is VASP in r²SCAN+rVV10.

Na2ZnSiSeCl6, as DFT relaxed it:
P1; a 6.548, b 11.799, c 15.721, α 81.3, β 83.2, γ 89.8
Na 0.089 0.981 0.786
Na 0.235 0.691 0.211
Na 0.350 0.922 0.007
Na 0.850 0.638 0.992
Na 0.795 0.465 0.775
Na 0.350 0.199 0.211
Na 0.358 0.426 0.991
Na 0.837 0.146 0.000
Zn 0.281 0.670 0.826
Zn 0.685 0.867 0.172
Zn 0.510 0.142 0.833
Zn 0.928 0.374 0.168
Si 0.073 0.764 0.629
Si 0.618 0.663 0.364
Si 0.321 0.285 0.648
Si 0.878 0.173 0.365
Se 0.369 0.760 0.681
Se 0.503 0.833 0.315
Se 0.490 0.127 0.684
Se 0.019 0.342 0.313
Cl 0.545 0.042 0.118
Cl 0.085 0.506 0.874
Cl 0.427 0.429 0.690
Cl 0.015 0.043 0.306
Cl 0.507 0.616 0.490
Cl 0.944 0.605 0.622
Cl 0.562 0.745 0.086
Cl 0.581 0.605 0.879
Cl 0.934 0.652 0.360
Cl 0.096 0.849 0.506
Cl 0.029 0.877 0.140
Cl 0.135 0.796 0.912
Cl 0.608 0.377 0.126
Cl 0.699 0.991 0.887
Cl 0.850 0.846 0.702
Cl 0.530 0.537 0.297
Cl 0.567 0.157 0.356
Cl 0.013 0.272 0.699
Cl 0.095 0.546 0.110
Cl 0.189 0.104 0.908
Cl 0.901 0.135 0.494
Cl 0.325 0.325 0.518
Cl 0.625 0.292 0.892
Cl 0.104 0.251 0.084
Na has 5 or 6 Se/Cl at 2.66–3.26 Å; Zn has 4 Se/Cl at 2.25–2.40 Å; Si has 4 Se/Cl at 2.03–2.20 Å.

The relaxation of Na2ZnSiSeCl6 on the coarser k-mesh, printed by the script:
step   energy/eV  volume/Å³  force/(eV/Å)  pressure/GPa  cycles
   1  -356.92777    1200.17        0.2068         0.167      11
   2  -356.92083   1176.317        0.2164         0.425      12
   3  -356.95374   1191.835        0.0162         0.056      12

VASP's OSZICAR for Na2ZnSiSeCl6, on the final 4×2×2 k-mesh:
       N       E                     dE             d eps       ncg     rms          rms(c)
DAV:   1    -0.357146019440E+03   -0.35715E+03   -0.81020E+00  7104   0.161E+01    0.497E+00
DAV:   2    -0.357038996786E+03    0.10702E+00   -0.11365E+00  8440   0.150E+01    0.358E+00
DAV:   3    -0.357039672963E+03   -0.67618E-03   -0.12609E-01  8688   0.349E+00    0.124E+00
DAV:   4    -0.357040096453E+03   -0.42349E-03   -0.27267E-02  8888   0.109E+00    0.228E-01
DAV:   5    -0.357039221751E+03    0.87470E-03   -0.45554E-03  8320   0.491E-01    0.142E-01
DAV:   6    -0.357038763603E+03    0.45815E-03   -0.10782E-03  8456   0.237E-01    0.470E-02
DAV:   7    -0.357038632977E+03    0.13063E-03   -0.16191E-04  7280   0.144E-01    0.250E-02
DAV:   8    -0.357038577423E+03    0.55554E-04   -0.19071E-05  4768   0.525E-02    0.124E-02
DAV:   9    -0.357038539071E+03    0.38352E-04   -0.66778E-05  5832   0.421E-02    0.697E-03
DAV:  10    -0.357038544517E+03   -0.54458E-05   -0.39846E-05  4608   0.281E-02
   1 F= -.35703854E+03 E0= -.35703854E+03  d E =-.862053E-28

NaZnCuSiSeCl6, as DFT relaxed it:
P-1; a 7.060, b 7.278, c 11.335, α 73.7, β 88.1, γ 87.3
Na 2i 0.541 0.786 0.899
Zn 2i 0.731 0.782 0.191
Si 2i 0.965 0.629 0.683
Cu 2i 0.291 0.753 0.197
Se 2i 0.990 0.318 0.692
Cl 2i 0.498 0.904 0.297
Cl 2i 0.725 0.739 0.591
Cl 2i 0.191 0.778 0.597
Cl 2i 0.460 0.439 0.860
Cl 2i 0.943 0.681 0.854
Cl 2i 0.246 0.979 0.992
Na has 6 Cl at 2.69–2.97 Å; Zn has 4 Se/Cl at 2.29–2.38 Å; Cu has 4 Se/Cl at 2.31–2.46 Å; Si has 4 Se/Cl at 2.03–2.24 Å.

The relaxation of NaZnCuSiSeCl6 on the coarser k-mesh, printed by the script:
step   energy/eV  volume/Å³  force/(eV/Å)  pressure/GPa  cycles
   1  -187.08422    566.436        0.3416        -0.028      11
   2  -187.08964    555.175        0.3432         0.274      13
   3  -187.12381    557.155        0.0477         0.064      12
   4  -187.12487    558.364        0.0377         0.036      14

VASP's OSZICAR for NaZnCuSiSeCl6, on the final 4×4×2 k-mesh:
       N       E                     dE             d eps       ncg     rms          rms(c)
DAV:   1    -0.187310724119E+03   -0.18731E+03   -0.54974E+00  7288   0.240E+01    0.499E+00
DAV:   2    -0.187148929240E+03    0.16179E+00   -0.18535E+00  6968   0.221E+01    0.320E+00
DAV:   3    -0.187132316146E+03    0.16613E-01   -0.31256E-01  6984   0.483E+00    0.174E+00
DAV:   4    -0.187133869056E+03   -0.15529E-02   -0.54736E-02  7920   0.232E+00    0.383E-01
DAV:   5    -0.187133539034E+03    0.33002E-03   -0.97002E-03  8144   0.108E+00    0.149E-01
DAV:   6    -0.187133286587E+03    0.25245E-03   -0.88722E-04  8328   0.194E-01    0.108E-01
DAV:   7    -0.187133142062E+03    0.14453E-03   -0.41205E-04  7880   0.104E-01    0.390E-02
DAV:   8    -0.187133099900E+03    0.42162E-04   -0.54062E-05  5560   0.657E-02    0.183E-02
DAV:   9    -0.187133084659E+03    0.15240E-04   -0.30217E-05  5512   0.421E-02    0.105E-02
DAV:  10    -0.187133083971E+03    0.68860E-06   -0.21379E-05  4760   0.302E-02
   1 F= -.18713308E+03 E0= -.18713308E+03  d E =-.340391E-16

NaZnSiSeCl5, as DFT relaxed it:
P21; a 7.630, b 6.311, c 9.922, α 90.0, β 98.3, γ 90.0
Na 2a 0.135 0.558 0.651
Zn 2a 0.615 0.463 0.433
Si 2a 0.772 0.472 0.112
Se 2a 0.444 0.829 0.793
Cl 2a 0.774 0.798 0.112
Cl 2a 0.980 0.881 0.795
Cl 2a 0.854 0.325 0.564
Cl 2a 0.376 0.325 0.532
Cl 2a 0.248 0.876 0.085
Na has 6 Se/Cl at 2.64–3.09 Å; Zn has 4 Se/Cl at 2.26–2.38 Å; Si has 4 Se/Cl at 2.03–2.20 Å.

The relaxation of NaZnSiSeCl5 on the coarser k-mesh, printed by the script:
step   energy/eV  volume/Å³  force/(eV/Å)  pressure/GPa  cycles
   1  -152.15758    478.244        0.2685         0.203      10
   2  -152.15769     468.74        0.2738         0.469      11
   3   -152.1704    472.813        0.0106         0.094      11

VASP's OSZICAR for NaZnSiSeCl5, on the final 4×3×3 k-mesh:
       N       E                     dE             d eps       ncg     rms          rms(c)
DAV:   1    -0.152254252426E+03   -0.15225E+03   -0.35242E+00  4048   0.218E+01    0.347E+00
DAV:   2    -0.152169897792E+03    0.84355E-01   -0.55480E-01  3992   0.182E+01    0.226E+00
DAV:   3    -0.152170665163E+03   -0.76737E-03   -0.62742E-02  4752   0.413E+00    0.903E-01
DAV:   4    -0.152171365808E+03   -0.70064E-03   -0.12662E-02  4216   0.662E-01    0.155E-01
DAV:   5    -0.152170994707E+03    0.37110E-03   -0.10711E-03  4360   0.192E-01    0.981E-02
DAV:   6    -0.152170922230E+03    0.72476E-04   -0.54630E-04  4656   0.128E-01    0.266E-02
DAV:   7    -0.152170907886E+03    0.14344E-04   -0.49259E-05  3976   0.338E-02    0.155E-02
DAV:   8    -0.152170886239E+03    0.21647E-04   -0.26307E-06  2152   0.203E-02    0.448E-03
DAV:   9    -0.152170884103E+03    0.21356E-05   -0.33977E-06  2024   0.170E-02
   1 F= -.15217088E+03 E0= -.15217088E+03  d E =-.629946E-17

NaSiSeCl3, as DFT relaxed it:
P-1; a 5.320, b 5.328, c 11.321, α 94.5, β 94.5, γ 91.8
Na 2i 0.746 0.254 0.002
Si 2i 0.529 0.530 0.626
Se 2i 0.737 0.737 0.494
Cl 2i 0.240 0.240 0.959
Cl 2i 0.657 0.225 0.266
Cl 2i 0.774 0.345 0.734
Na has 6 Cl at 2.70–3.12 Å; Si has 4 Se/Cl at 2.04–2.27 Å.

The relaxation of NaSiSeCl3 on the coarser k-mesh, printed by the script:
step   energy/eV  volume/Å³  force/(eV/Å)  pressure/GPa  cycles
   1  -103.32515    323.073        0.2498         0.403      10
   2  -103.32614    316.652        0.2539         0.687      11
   3  -103.33827    317.916        0.0118         0.113      12
   4  -103.33913    318.686        0.0165         0.026      11

VASP's OSZICAR for NaSiSeCl3, on the final 5×5×2 k-mesh:
       N       E                     dE             d eps       ncg     rms          rms(c)
DAV:   1    -0.103379485714E+03   -0.10338E+03   -0.19141E+00  3400   0.825E+00    0.289E+00
DAV:   2    -0.103356836779E+03    0.22649E-01   -0.20887E-01  3648   0.233E+00    0.203E+00
DAV:   3    -0.103343397508E+03    0.13439E-01   -0.50624E-02  3576   0.129E+00    0.411E-01
DAV:   4    -0.103342578366E+03    0.81914E-03   -0.16659E-02  3568   0.529E-01    0.186E-01
DAV:   5    -0.103341384099E+03    0.11943E-02   -0.13627E-03  3864   0.165E-01    0.960E-02
DAV:   6    -0.103340541028E+03    0.84307E-03   -0.39414E-04  3792   0.107E-01    0.371E-02
DAV:   7    -0.103340272385E+03    0.26864E-03   -0.30099E-04  3880   0.809E-02    0.257E-02
DAV:   8    -0.103340203392E+03    0.68993E-04   -0.19456E-04  3816   0.723E-02    0.160E-02
DAV:   9    -0.103340219000E+03   -0.15608E-04   -0.11242E-04  3552   0.336E-02    0.104E-02
DAV:  10    -0.103340218112E+03    0.88754E-06   -0.37558E-06  2448   0.935E-03
   1 F= -.10334022E+03 E0= -.10334022E+03  d E =-.274876E-16

CuSiSeCl3, as DFT relaxed it:
P1; a 6.582, b 9.374, c 10.132, α 92.3, β 90.1, γ 90.0
Si 0.674 0.554 0.746
Si 0.753 0.904 0.269
Si 0.175 0.480 0.269
Si 0.252 0.131 0.747
Cu 0.891 0.288 0.933
Cu 0.258 0.381 0.974
Cu 0.758 0.653 0.041
Cu 0.392 0.746 0.083
Se 0.621 0.441 0.936
Se 0.660 0.896 0.056
Se 0.122 0.593 0.079
Se 0.159 0.138 0.959
Cl 0.182 0.609 0.434
Cl 0.102 0.976 0.638
Cl 0.454 0.704 0.727
Cl 0.695 0.716 0.359
Cl 0.953 0.331 0.288
Cl 0.194 0.318 0.657
Cl 0.556 0.088 0.732
Cl 0.446 0.375 0.259
Cl 0.603 0.058 0.378
Cl 0.681 0.424 0.581
Cl 0.946 0.659 0.756
Cl 0.057 0.946 0.284
Cu has 2 or 3 Se at 2.28–2.49 Å; Si has 4 Se/Cl at 2.02–2.26 Å.

The relaxation of CuSiSeCl3 on the coarser k-mesh, printed by the script:
step   energy/eV  volume/Å³  force/(eV/Å)  pressure/GPa  cycles
   1  -225.46288    635.854        0.3445         0.241      10
   2  -225.46895    623.217        0.3425         0.443      12
   3  -225.50737     622.97        0.1101         0.067      12
   4  -225.51513    625.421        0.0496         0.055      12
   5  -225.51773    626.712        0.0132         0.032      14
   6  -225.51802    624.659        0.0193         0.083      13

VASP's OSZICAR for CuSiSeCl3, on the final 4×3×3 k-mesh:
       N       E                     dE             d eps       ncg     rms          rms(c)
DAV:   1    -0.225680231037E+03   -0.22568E+03   -0.45575E+00  4988   0.116E+01    0.561E+00
DAV:   2    -0.225565091131E+03    0.11514E+00   -0.16055E+00  5848   0.160E+01    0.381E+00
DAV:   3    -0.225531805124E+03    0.33286E-01   -0.33827E-01  6552   0.660E+00    0.222E+00
DAV:   4    -0.225540243520E+03   -0.84384E-02   -0.10189E-01  7088   0.286E+00    0.847E-01
DAV:   5    -0.225536118888E+03    0.41246E-02   -0.28208E-02  5688   0.193E+00    0.231E-01
DAV:   6    -0.225536410301E+03   -0.29141E-03   -0.88401E-03  7128   0.501E-01    0.121E-01
DAV:   7    -0.225536372793E+03    0.37508E-04   -0.11555E-03  6472   0.311E-01    0.692E-02
DAV:   8    -0.225536386184E+03   -0.13391E-04   -0.35459E-04  6696   0.182E-01    0.309E-02
DAV:   9    -0.225536387082E+03   -0.89832E-06   -0.39393E-05  3832   0.600E-02
   1 F= -.22553639E+03 E0= -.22553639E+03  d E =-.591032E-24

Cu3SiSe4, as DFT relaxed it:
I-42m; a 5.452, b 5.452, c 10.907, α 90.0, β 90.0, γ 90.0
Cu 2b 0.500 0.500 0.000
Cu 4d 0.000 0.500 0.750
Si 2a 0.000 0.000 0.000
Se 8i 0.743 0.743 0.623
Cu has 4 Se at 2.37–2.39 Å; Si has 4 Se at 2.31 Å.

The relaxation of Cu3SiSe4 on the coarser k-mesh, printed by the script:
step  energy/eV  volume/Å³  force/(eV/Å)  pressure/GPa  cycles
   1  -99.77514    164.264        0.0846        -0.908      10
   2   -99.7804        161        0.0925         0.618      13
   3   -99.7837    162.104        0.0012         0.021      13

VASP's OSZICAR for Cu3SiSe4, on the final 7×7×6 k-mesh:
       N       E                     dE             d eps       ncg     rms          rms(c)
DAV:   1    -0.100139024860E+03   -0.10014E+03   -0.31024E+00 11176   0.244E+01    0.659E+00
DAV:   2    -0.100033089086E+03    0.10594E+00   -0.39046E+00 10576   0.463E+01    0.516E+00
DAV:   3    -0.998144035830E+02    0.21869E+00   -0.11331E+00 10340   0.256E+01    0.143E+00
DAV:   4    -0.998068779726E+02    0.75256E-02   -0.18743E-01 11384   0.746E+00    0.828E-01
DAV:   5    -0.998089811956E+02   -0.21032E-02   -0.24996E-02 10716   0.151E+00    0.513E-01
DAV:   6    -0.998089977119E+02   -0.16516E-04   -0.48951E-03 10180   0.144E+00    0.132E-01
DAV:   7    -0.998090014914E+02   -0.37795E-05   -0.48021E-04 10272   0.276E-01    0.450E-02
DAV:   8    -0.998090042287E+02   -0.27373E-05   -0.51535E-05 10076   0.459E-02    0.176E-02
DAV:   9    -0.998090028604E+02    0.13684E-05   -0.41167E-06  5224   0.424E-02
   1 F= -.99809003E+02 E0= -.99797888E+02  d E =-.222296E-01

Na6CuCl8, as DFT relaxed it:
Fm-3m; a 10.986, b 10.986, c 10.986, α 90.0, β 90.0, γ 90.0
Na 24d 0.250 0.000 0.750
Cu 4a 0.000 0.000 0.000
Cl 8c 0.250 0.250 0.750
Cl 24e 0.500 0.725 0.000
Na has 6 Cl at 2.75–2.76 Å; Cu has 6 Cl at 2.47 Å.

The relaxation of Na6CuCl8 on the coarser k-mesh, printed by the script:
step   energy/eV  volume/Å³  force/(eV/Å)  pressure/GPa  cycles
   1  -103.73471    342.191        0.0281        -0.788      21
   2  -103.76045    335.393        0.0298        -0.335      12
   3  -103.76629    330.146        0.0121         0.233       9
   4  -103.76647    331.457        0.0011         0.049      12

VASP's OSZICAR for Na6CuCl8, on the final 5×5×5 k-mesh:
       N       E                     dE             d eps       ncg     rms          rms(c)
DAV:   1     0.122598505352E+04    0.12260E+04   -0.55116E+04  3200   0.168E+03
DAV:   2     0.816302692036E+02   -0.11444E+04   -0.10638E+04  3312   0.444E+02
DAV:   3    -0.110005153649E+03   -0.19164E+03   -0.18685E+03  3720   0.187E+02
DAV:   4    -0.124936979581E+03   -0.14932E+02   -0.14805E+02  4208   0.513E+01
DAV:   5    -0.125419287801E+03   -0.48231E+00   -0.48073E+00  4296   0.963E+00
DAV:   6    -0.125449434605E+03   -0.30147E-01   -0.30138E-01  4920   0.208E+00    0.122E+01
DAV:   7    -0.104178905582E+03    0.21271E+02   -0.19225E+01  3880   0.249E+01    0.134E+01
DAV:   8    -0.104035768168E+03    0.14314E+00   -0.10743E+00  3712   0.449E+00    0.106E+01
DAV:   9    -0.103717991158E+03    0.31778E+00   -0.18611E+00  3800   0.568E+00    0.286E+00
DAV:  10    -0.103765525507E+03   -0.47534E-01   -0.19620E-01  4408   0.336E+00    0.198E+00
DAV:  11    -0.103775543339E+03   -0.10018E-01   -0.45649E-02  3984   0.221E+00    0.987E-01
DAV:  12    -0.103779098871E+03   -0.35555E-02   -0.99732E-03  4736   0.931E-01    0.644E-01
DAV:  13    -0.103784121383E+03   -0.50225E-02   -0.61647E-03  3656   0.566E-01    0.319E-01
DAV:  14    -0.103785336308E+03   -0.12149E-02   -0.13036E-03  4320   0.263E-01    0.129E-01
DAV:  15    -0.103785666568E+03   -0.33026E-03   -0.32265E-04  3768   0.150E-01    0.732E-02
DAV:  16    -0.103785683208E+03   -0.16640E-04   -0.11938E-04  3376   0.869E-02    0.601E-02
DAV:  17    -0.103785694498E+03   -0.11289E-04   -0.12065E-04  3112   0.575E-02    0.194E-02
DAV:  18    -0.103785714337E+03   -0.19839E-04   -0.30212E-05  3696   0.276E-02    0.223E-02
DAV:  19    -0.103785711776E+03    0.25610E-05   -0.80069E-06  2788   0.220E-02
   1 F= -.10378571E+03 E0= -.10376636E+03  d E =-.387094E-01  mag=     1.0001

Zn3CuSe4, as DFT relaxed it:
P-43m; a 5.586, b 5.586, c 5.586, α 90.0, β 90.0, γ 90.0
Zn 3c 0.000 0.500 0.500
Cu 1a 0.000 0.000 0.000
Se 4e 0.246 0.754 0.754
Zn has 4 Se at 2.43 Å; Cu has 4 Se at 2.38 Å.

The relaxation of Zn3CuSe4 on the coarser k-mesh, printed by the script:
step  energy/eV  volume/Å³  force/(eV/Å)  pressure/GPa  cycles
   1  -97.63713    177.694        0.0424        -1.192      12
   2  -97.65071    174.164        0.0387         0.289      12
   3  -97.65076    174.492        0.0019         0.027      19
   4  -97.65088    174.308        0.0044         0.117      17

VASP's OSZICAR for Zn3CuSe4, on the final 6×6×6 k-mesh:
       N       E                     dE             d eps       ncg     rms          rms(c)
DAV:   1    -0.977942333263E+02   -0.97794E+02   -0.26905E+00  3592   0.308E+01    0.402E+00
DAV:   2    -0.977326412426E+02    0.61592E-01   -0.16749E+00  2680   0.341E+01    0.314E+00
DAV:   3    -0.976423589147E+02    0.90282E-01   -0.40274E-01  3256   0.124E+01    0.811E-01
DAV:   4    -0.976396956529E+02    0.26633E-02   -0.39362E-02  3624   0.449E+00    0.224E-01
DAV:   5    -0.976402068462E+02   -0.51119E-03   -0.61669E-03  3744   0.678E-01    0.126E-01
DAV:   6    -0.976401364401E+02    0.70406E-04   -0.11065E-03  3360   0.795E-01    0.601E-02
DAV:   7    -0.976400742132E+02    0.62227E-04   -0.20396E-04  3776   0.305E-01    0.102E-02
DAV:   8    -0.976400683097E+02    0.59036E-05   -0.18082E-05  2840   0.497E-02    0.370E-03
DAV:   9    -0.976400653841E+02    0.29256E-05   -0.25074E-06  1424   0.528E-02    0.986E-04
DAV:  10    -0.976400673082E+02   -0.19241E-05   -0.15287E-06  1364   0.293E-02
   1 F= -.97640067E+02 E0= -.97629088E+02  d E =-.219594E-01
